# Thermoelectric transport: NaB4SbF16, polymorph S2

The nominal charges in NaB4SbF16 are Na +1, B +3, Sb +3 and F -1.

Seebeck coefficient from the bands alone at 300 K, by net doping, for S2 with a gap of 10.54 eV, in μV/K (VASP, r²SCAN without spin–orbit coupling; BoltzTraP2; ± is the largest change with a tenth of the k-points left out)
| State | Carriers | 10¹⁸ per cm³ | 10¹⁹ | 10²⁰ | 10¹⁹, with the rate following the density of states |
| --- | --- | --- | --- | --- | --- |
| S2 | holes (too heavy for band transport) | +708 | +510 ± 1 | +310 | +525 |
| S2 | electrons (too heavy for band transport) | −681 | −483 ± 1 | −283 | −490 |

No power factor or zT
Neither is given for holes and electrons, since their scattering wasn't calculated.
